# Thermal expansion and heat capacity: CeV3SbF20, polymorph S131

The nominal charges in CeV3SbF20 are Ce +3, V +4, Sb +5 and F -1.

Thermal expansion and heat capacity of polymorph S131, from harmonic phonons in the learned potential
| At 300 K | Value | Error bar | The bar covers |
| --- | --- | --- | --- |
| Volume expansion, first order (10⁻⁶/K) | 75.0 | ±4.5 | supercell, mesh and strain; the two theories |
| Volume expansion, quasi-harmonic over volume (10⁻⁶/K) | 71.2 | ±5.2 | the two theories; the fit's range |
| Grüneisen parameter, αBV/Cv | 0.58 | ±0.04 | supercell, mesh and strain; the two theories |
| Cp (J/(K mol of atoms)) | 20.26 | ±0.04 | supercell, mesh and strain; the expansion's bar |
| Vibrational entropy (J/(K mol of atoms)) | 23.86 | ±0.01 | supercell, mesh and strain |
| Static bulk modulus (GPa) | 18.0 | ±0.1 | supercell, mesh and strain |
| Bulk modulus, quasi-harmonic over volume (GPa) | 14.8 | ±0.7 | the fit's range |
| Cp (J/(g K)) | 0.637 | ±0.001 | supercell, mesh and strain; the expansion's bar |
| Debye temperature of the hot limit, from the mean square frequency (K) | 715 | not calculated | nothing |

Linear expansion of S131 at 300 K, to first order (10⁻⁶/K)
| Run | Along a | Along b | Along c | Least principal value | Middle | Greatest |
| --- | --- | --- | --- | --- | --- | --- |
| Main | 5.9 | 17.7 | 48.3 | 2.8 | 17.9 | 54.3 |
| Repeated with other settings | −0.1 | 18.4 | 51.6 | −3.3 | 19.3 | 56.7 |

Against temperature
| T (K) | Volume expansion, first order (10⁻⁶/K) | Volume expansion, quasi-harmonic over volume (10⁻⁶/K) | Cp, first order (J/(g K)) | Bulk modulus, quasi-harmonic over volume (GPa) |
| --- | --- | --- | --- | --- |
| 100 | 55.6 | 49.1 | 0.310 | 16.6 |
| 200 | 69.8 | 64.3 | 0.526 | 15.7 |
| 300 | 75.0 | 71.2 | 0.637 | 14.8 |
| 400 | 77.5 | 75.3 | 0.699 | 13.9 |
| 600 | 79.5 | 80.2 | 0.759 | 12.2 |

Sources of the error bar on the first-order volume expansion of S131, added in quadrature
| Source | Arithmetic | Change (10⁻⁶/K) |
| --- | --- | --- |
| supercell, mesh and strain | 72.66 − 75.04 | −2.38 |
| the two theories | 71.21 − 75.04 | −3.83 |

Limits and warnings
No bar covers anharmonicity beyond the quasi-harmonic level or the functional's error.
The potential has no spins, so magnetic order, its heat capacity and its coupling to the lattice are left out.
In S131 46% of the rms force at 600 K isn't harmonic, so its values at that temperature and above are rough.
No separate long-range electric term is added to the phonons, so the splitting of longitudinal from transverse optical modes is missing at Γ and rough near it.
Values above room temperature assume that the phase survives.

Wall time and hardware
The relaxation and the phonons at rest, under strain and at each volume, with their tests, in the learned potential, for S131 (25 atoms in the cell): 78 s on one H100 and 20 CPU cores, both shared with up to five other calculations.


The route over volume fits a parabola to the phonons' free energy and entropy. On the same volumes, other polynomials give:
| T (K) | Fit | Volume expansion (10⁻⁶/K) | Bulk modulus (GPa) |
| --- | --- | --- | --- |
| 600 | Parabola, as above | 80.2 | 12.2 |
| 600 | Cubic | 58.0 | 16.5 |
| 600 | Quartic | 62.2 | 14.7 |
So these quasi-harmonic values hang on the fit's order, which no bar covers. The higher orders also follow the noise more, so they
  don't replace the parabola's.